# A search for hops corrected by DFT for S3: Sm4Au3Br11

Its self-consistent runs
| Program | Functional | Cutoff (eV) | Cell | Å³/atom | k-points | Energy (eV) | Pressure (GPa) | Largest force (eV/Å) |
| --- | --- | --- | --- | --- | --- | --- | --- | --- |
| VASP | r2scan+rvv10 (4f in the core, charge -1) | 600 | Sm16Au12Br45 | 28.429 | 3 | −1772.48129 | 1.945 | 0.7583 |
| VASP | r2scan+rvv10 (4f in the core, charge -1) | 600 | Sm16Au12Br45 | 28.429 | 3 | −1772.83984 | 1.614 | 0.1852 |
| VASP | r2scan+rvv10 (4f in the core, charge -1) | 600 | Sm16Au12Br45 | 28.429 | 3 | −1772.86541 | 1.554 | 0.0670 |
| VASP | r2scan+rvv10 (4f in the core, charge -1) | 600 | Sm16Au12Br45 | 28.429 | 3 | −1771.58578 | 2.132 | 0.7491 |
| VASP | r2scan+rvv10 (4f in the core, charge -1) | 600 | Sm16Au12Br45 | 28.429 | 3 | −1771.93720 | 1.818 | 0.1646 |
| VASP | r2scan+rvv10 (4f in the core, charge -1) | 600 | Sm16Au12Br45 | 28.429 | 3 | −1771.96022 | 1.767 | 0.0590 |
| VASP | r2scan+rvv10 (4f in the core, charge -1) | 600 | Sm16Au12Br45 | 28.429 | 3 | −1771.96532 | 1.631 | 0.0922 |
| VASP | r2scan+rvv10 (4f in the core, charge -1) | 600 | Sm16Au12Br45 | 28.429 | 3 | −1771.61973 | 2.092 | 0.7453 |
| VASP | r2scan+rvv10 (4f in the core, charge -1) | 600 | Sm16Au12Br45 | 28.429 | 3 | −1771.97414 | 1.809 | 0.1892 |
| VASP | r2scan+rvv10 (4f in the core, charge -1) | 600 | Sm16Au12Br45 | 28.429 | 3 | −1771.99654 | 1.757 | 0.0558 |
| VASP | r2scan+rvv10 (4f in the core, charge -1) | 600 | Sm16Au12Br45 | 28.429 | 3 | −1772.00195 | 1.767 | 0.0539 |
| VASP | r2scan+rvv10 (4f in the core, charge -1) | 600 | Sm16Au12Br45 | 28.429 | 3 | −1771.40798 | 2.247 | 0.7690 |
| VASP | r2scan+rvv10 (4f in the core, charge -1) | 600 | Sm16Au12Br45 | 28.429 | 3 | −1771.73482 | 1.940 | 0.1712 |
| VASP | r2scan+rvv10 (4f in the core, charge -1) | 600 | Sm16Au12Br45 | 28.429 | 3 | −1771.75785 | 1.895 | 0.0436 |
| VASP | r2scan+rvv10 (4f in the core, charge -1) | 600 | Sm16Au12Br45 | 28.429 | 3 | −1771.76714 | 1.843 | 0.0895 |
| VASP | r2scan+rvv10 (4f in the core, charge -1) | 600 | Sm16Au12Br45 | 28.429 | 3 | −1771.45846 | 2.189 | 0.7450 |
| VASP | r2scan+rvv10 (4f in the core, charge -1) | 600 | Sm16Au12Br45 | 28.429 | 3 | −1771.78861 | 1.885 | 0.1793 |
| VASP | r2scan+rvv10 (4f in the core, charge -1) | 600 | Sm16Au12Br45 | 28.429 | 3 | −1771.81238 | 1.836 | 0.0931 |
| VASP | r2scan+rvv10 (4f in the core, charge -1) | 600 | Sm16Au12Br45 | 28.429 | 3 | −1771.82165 | 1.822 | 0.0957 |
